# A swap for Zr2Ti: Li20Zr2Ti

Its self-consistent runs, the preliminary ones and those for corrections included. Energies and band edges depend on the cutoff and k-points, and different programs and functionals share no zero
| Program | Functional | Cutoff (eV) | Cell | Å³/atom | k-points | Energy (eV) | Pressure (GPa) | Largest force (eV/Å) |
| --- | --- | --- | --- | --- | --- | --- | --- | --- |
| Our DFT code | r2scan+rvv10 | 500 | Zr4Ti2 | 21.274 | 18 | −21781.67229 | −0.281 | 0.0117 |
| Our DFT code | r2scan+rvv10 | 500 | Zr4Ti2 | 21.231 | 58 | −21781.67207 | −0.002 | 0.0006 |
| Our DFT code | r2scan+rvv10 | 500 | Zr4Ti2 | 21.231 | 125 | −21781.67388 | −0.024 | 0.0047 |
| Our DFT code | r2scan+rvv10 | 500 | Zr32Ti16 | 21.231 | 10 | −174253.03651 | 0.051 | 0.0084 |
| Our DFT code | r2scan+rvv10 (spin) | 500 | Zr32Ti16 | 21.231 | 10 | −174253.03651 | 0.051 | 0.0084 |
| Our DFT code | r2scan+rvv10 | 500 | Ti16Zr32 | 21.231 | 10 | −174253.01268 | 0.048 | 0.0072 |
| Our DFT code | r2scan+rvv10 (spin) | 500 | Ti16Zr32 | 21.231 | 10 | −174253.01268 | 0.048 | 0.0071 |
| Our DFT code | r2scan+rvv10 | 500 | Zr4Ti2 | 21.231 | 188 | −21781.67217 | −0.027 | 0.0021 |
| Our DFT code | r2scan+rvv10 | 500 | Zr4Ti2 | 21.231 | 64 | −21781.67481 |  |  |
| Our DFT code | r2scan+rvv10 | 500 | Zr4Ti2 | 21.231 | 30 | −21781.66923 | 0.016 | 0.0022 |
| Our DFT code | r2scan+rvv10 | 500 | Zr32Ti16 | 21.231 | 73 | −174253.05722 | 0.011 | 0.0115 |
| Our DFT code | r2scan+rvv10 | 500 | Ti16Zr32 | 21.231 | 73 | −174253.03286 | 0.009 | 0.0113 |
| Our DFT code | r2scan+rvv10 | 500 | Zr32Ti16 | 21.231 | 10 | −174253.35367 | 0.004 | 0.0170 |
